# Adsorption by DFT for Rh: GeRh8Au3

Its self-consistent runs, the preliminary ones and those for corrections included. Energies and band edges depend on the program, functional, cutoff and k-points. A gap that is reported also takes in k-points off these meshes. This build of our DFT code has its own zero of energy, so its totals and levels can't be compared with an earlier build's, and its gaps can differ too
| Program | Functional | Cutoff (eV) | Cell | Å³/atom | k-points | Energy (eV) | Band edges on its mesh (eV) | Pressure (GPa) | Largest force (eV/Å) |
| --- | --- | --- | --- | --- | --- | --- | --- | --- | --- |
| Our DFT code | r2scan+rvv10 | 500 | Rh1 | 13.588 | 35 | −6.52600 |  | 0.107 | 0.0000 |
| Our DFT code | r2scan+rvv10 | 500 | Rh1 | 13.588 | 220 | −6.53807 |  | 0.008 | 0.0000 |
| Our DFT code | r2scan+rvv10 | 500 | Rh1 | 13.589 | 455 | −6.53770 |  | 0.001 | 0.0000 |
| Our DFT code | r2scan+rvv10 | 500 | Rh4 | 32.467 | 24 | −24.09989 |  | −1.771 | 0.0005 |
| Our DFT code | r2scan+rvv10 | 500 | Rh16H1 | 30.558 | 4 | −112.60310 |  | −1.315 | 0.2290 |
| Our DFT code | r2scan+rvv10 | 500 | Rh16H1 | 30.558 | 4 | −112.29673 |  | −1.766 | 0.2895 |
| Our DFT code | r2scan+rvv10 | 500 | Rh16H1 | 30.558 | 4 | −112.58343 |  | −1.291 | 0.2233 |
| Our DFT code | r2scan+rvv10 | 500 | Rh16H1 | 30.558 | 7 | −112.49693 |  | −1.396 | 0.2158 |
| Our DFT code | r2scan+rvv10 | 500 | Rh16H1 | 30.558 | 5 | −112.95199 |  | −1.648 | 0.0713 |
| Our DFT code | r2scan+rvv10 | 500 | Rh16H1 | 30.558 | 5 | −112.90900 |  | −1.661 | 0.0632 |
| Our DFT code | r2scan+rvv10 | 500 | Rh16H1 | 30.558 | 9 | −112.95199 |  | −1.650 | 0.0711 |
| Our DFT code | r2scan+rvv10 | 500 | Rh16H1 | 30.558 | 5 | −112.58291 |  | −1.904 | 0.4380 |
| Our DFT code | r2scan+rvv10 | 500 | Rh16H1 | 30.558 | 10 | −112.81143 |  | −1.585 | 0.0678 |
| Our DFT code | r2scan+rvv10 | 500 | Rh16H1 | 30.558 | 10 | −112.78090 |  | −1.598 | 0.0857 |
| Our DFT code | r2scan+rvv10 | 500 | Rh16 | 32.467 | 10 | −96.23562 |  | −1.683 | 0.0279 |
| Our DFT code | r2scan+rvv10 | 500 | H2 | 975.000 | 1 | −31.79990 | −10.7817 0.1173 | 0.000 | 0.0065 |
